# A search for the whole electrode reaction for S3: Sm4Au3Br11

Its self-consistent runs, the preliminary ones and those for corrections included. Energies and band edges depend on the cutoff and k-points, and different programs and functionals share no zero
| Program | Functional | Cutoff (eV) | Cell | Å³/atom | k-points | Energy (eV) | Pressure (GPa) | Largest force (eV/Å) |
| --- | --- | --- | --- | --- | --- | --- | --- | --- |
| VASP | r2scan+rvv10 (spin, 4f in the core) | 500 | Sm2Br6 | 30.246 | 10 | −154.46553 |  | 0.8828 |
| VASP | r2scan+rvv10 (4f in the core) | 600 | Sm2Br6 | 29.302 | 6 | −154.70060 | 0.059 | 0.0165 |
| VASP | r2scan+rvv10 (4f in the core) | 600 | Sm2Br6 | 29.302 | 28 | −154.70686 | 0.064 | 0.0144 |
| VASP | r2scan+rvv10 (spin) | 500 | Li1Br1 | 20.878 | 10 | −20.60768 |  | 0.0000 |
| VASP | r2scan+rvv10 | 600 | Li1Br1 | 20.242 | 8 | −20.60864 | 0.021 | 0.0000 |
| VASP | r2scan+rvv10 | 600 | Li1Br1 | 20.242 | 29 | −20.61835 | −0.082 | 0.0000 |
